# A search for the easiest sulfiding for S1: ZrBClO3

Its self-consistent runs, the preliminary ones and those for corrections included. Energies and band edges depend on the cutoff and k-points, and different programs and functionals share no zero
| Program | Functional | Cutoff (eV) | Cell | Å³/atom | k-points | Energy (eV) | Pressure (GPa) | Largest force (eV/Å) |
| --- | --- | --- | --- | --- | --- | --- | --- | --- |
| VASP | r2scan+rvv10 (spin) | 500 | Zr2Cl8 | 30.269 | 8 | −115.90054 |  | 0.0500 |
| VASP | r2scan+rvv10 | 600 | Zr2Cl8 | 27.317 | 7 | −116.04736 | −0.032 | 0.0088 |
| VASP | r2scan+rvv10 | 600 | Zr2Cl8 | 27.317 | 26 | −116.05313 | 0.021 | 0.0056 |
| VASP | r2scan+rvv10 (spin) | 500 | Zr4O8 | 11.830 | 14 | −189.12728 |  | 0.0606 |
| VASP | r2scan+rvv10 | 600 | Zr4O8 | 11.688 | 10 | −189.20289 | 0.127 | 0.0070 |
| VASP | r2scan+rvv10 | 600 | Zr4O8 | 11.688 | 50 | −189.20403 | 0.124 | 0.0074 |
| VASP | r2scan+rvv10 | 600 | S1H2 | 650.000 | 1 | −14.82476 | −0.001 | 0.0002 |
| VASP | r2scan+rvv10 | 600 | O1H2 | 650.000 | 1 | −15.06425 | −0.002 | 0.0013 |
| VASP | r2scan+rvv10 | 600 | O1H2 | 650.000 | 1 | −15.06426 | −0.002 | 0.0012 |
| VASP | r2scan+rvv10 (spin) | 500 | Zr1S2 | 23.969 | 12 | −45.34633 |  | 0.0323 |
| VASP | r2scan+rvv10 | 600 | Zr1S2 | 22.941 | 12 | −45.37828 | −0.007 | 0.0010 |
| VASP | r2scan+rvv10 | 600 | Zr1S2 | 22.941 | 40 | −45.39775 | −0.077 | 0.0112 |
| VASP | r2scan+rvv10 (spin) | 500 | Zr4S4O4 | 15.616 | 6 | −185.88197 |  | 0.0144 |
| VASP | r2scan+rvv10 | 600 | Zr4S4O4 | 15.491 | 4 | −185.96052 | 0.047 | 0.0071 |
| VASP | r2scan+rvv10 | 600 | Zr4S4O4 | 15.491 | 12 | −185.96241 | 0.043 | 0.0073 |
